# Searches of neighbouring compositions: Na2Li3In2Cu3Ag2Sn4S2O12

DFT here is VASP in r²SCAN+rVV10. “The potential” is a learned interatomic potential.

LiInSnO4, as DFT relaxed it:
Pnma; a 10.401, b 6.232, c 5.036, α 90.0, β 90.0, γ 90.0
Li 4c 0.106 0.750 0.936
In 4c 0.778 0.750 0.017
Sn 4b 0.000 0.500 0.500
O 8d 0.836 0.492 0.275
O 4c 0.917 0.250 0.705
O 4c 0.435 0.750 0.754
Li has 4 O at 1.82–2.02 Å; In has 6 O at 2.13–2.27 Å; Sn has 6 O at 2.05–2.10 Å.

The relaxation of LiInSnO4 on the coarser k-mesh, printed by the script:
step   energy/eV  volume/Å³  force/(eV/Å)  pressure/GPa  cycles
   1  -350.98551    321.242        0.2424         2.922      10
   2  -351.03502     325.93         0.005         0.213      13
   3  -351.03507    326.474        0.0088        -0.149      22

VASP's OSZICAR for LiInSnO4, on the final 5×4×3 k-mesh:
       N       E                     dE             d eps       ncg     rms          rms(c)
DAV:   1    -0.351020222582E+03   -0.35102E+03   -0.53066E+00  9504   0.345E+01    0.502E+00
DAV:   2    -0.351061076969E+03   -0.40854E-01   -0.83952E-01 10368   0.134E+01    0.369E+00
DAV:   3    -0.351074205615E+03   -0.13129E-01   -0.16291E-01 10352   0.814E+00    0.139E+00
DAV:   4    -0.351075367277E+03   -0.11617E-02   -0.52069E-02  9632   0.419E+00    0.598E-01
DAV:   5    -0.351075895403E+03   -0.52813E-03   -0.71215E-03 10120   0.117E+00    0.262E-01
DAV:   6    -0.351076047944E+03   -0.15254E-03   -0.16388E-03  9752   0.556E-01    0.183E-01
DAV:   7    -0.351076009220E+03    0.38723E-04   -0.25350E-04  8728   0.270E-01    0.450E-02
DAV:   8    -0.351075991145E+03    0.18075E-04   -0.53030E-05  5592   0.197E-01    0.301E-02
DAV:   9    -0.351076000764E+03   -0.96193E-05   -0.17135E-04  8176   0.952E-02    0.378E-02
DAV:  10    -0.351076002549E+03   -0.17847E-05   -0.10557E-05  4776   0.974E-02
   1 F= -.35107600E+03 E0= -.35107600E+03  d E =-.162258E-42

NaCuAg2S2, as DFT relaxed it:
Cc; a 12.780, b 10.979, c 8.965, α 90.0, β 134.6, γ 90.0
Na 4a 0.376 0.750 0.494
Na 4a 0.126 0.514 0.020
Cu 4a 0.978 0.881 0.755
Cu 4a 0.275 0.880 0.051
Ag 4a 0.125 0.694 0.749
Ag 4a 0.961 0.878 0.417
Ag 4a 0.126 0.061 0.763
Ag 4a 0.792 0.622 0.248
S 4a 0.328 0.510 0.976
S 4a 0.126 0.776 0.042
S 4a 0.925 0.510 0.572
S 4a 0.126 0.744 0.449
Na has 6 S at 2.87–2.94 Å; Cu has 2 S at 2.15–2.17 Å; Ag has 2 or 4 S at 2.42–2.83 Å.

The relaxation of NaCuAg2S2 on the coarser k-mesh, printed by the script:
step   energy/eV  volume/Å³  force/(eV/Å)  pressure/GPa  cycles
   1  -279.40427    442.711        0.1676         0.011      13
   2   -279.3923    451.622        0.1688        -0.806      16
   3  -279.45785    443.313         0.098         0.037      14
   4  -279.47845    444.124        0.0915         0.095      14
   5  -279.49027    445.492        0.0712         0.175      14
   6  -279.49506    446.887         0.042         0.123      17
   7  -279.49611    448.404        0.0497         0.043      15
   8  -279.49653    448.193        0.0163         0.044      15

VASP's OSZICAR for NaCuAg2S2, on the final 4×4×4 k-mesh:
       N       E                     dE             d eps       ncg     rms          rms(c)
DAV:   1    -0.279858145383E+03   -0.27986E+03   -0.67337E+00 11624   0.155E+01    0.604E+00
DAV:   2    -0.279660492601E+03    0.19765E+00   -0.23735E+00  9392   0.178E+01    0.400E+00
DAV:   3    -0.279590379798E+03    0.70113E-01   -0.63363E-01  9248   0.986E+00    0.157E+00
DAV:   4    -0.279603087498E+03   -0.12708E-01   -0.20962E-01 12192   0.199E+00    0.925E-01
DAV:   5    -0.279601294207E+03    0.17933E-02   -0.40193E-02 11088   0.201E+00    0.526E-01
DAV:   6    -0.279599277911E+03    0.20163E-02   -0.90514E-03 11768   0.909E-01    0.103E-01
DAV:   7    -0.279599307253E+03   -0.29343E-04   -0.11148E-03 12984   0.330E-01    0.723E-02
DAV:   8    -0.279599322147E+03   -0.14894E-04   -0.28972E-04  9296   0.142E-01    0.460E-02
DAV:   9    -0.279599296057E+03    0.26090E-04   -0.21451E-04 10848   0.713E-02    0.101E-02
DAV:  10    -0.279599278155E+03    0.17902E-04   -0.78780E-06  5344   0.217E-02    0.527E-03
DAV:  11    -0.279599257531E+03    0.20625E-04   -0.47702E-06  4808   0.142E-02    0.109E-03
DAV:  12    -0.279599254722E+03    0.28089E-05   -0.25289E-06  4688   0.134E-02
   1 F= -.27959925E+03 E0= -.27959925E+03  d E =-.413894E-55

NaLi3Sn2O6, as DFT relaxed it:
P21/m; a 5.356, b 9.196, c 10.268, α 90.0, β 100.5, γ 90.0
Na 4f 0.253 0.906 0.000
Li 2e 0.999 0.250 0.262
Li 2e 0.740 0.250 0.505
Li 4f 0.238 0.406 0.499
Li 2e 0.496 0.250 0.742
Li 2e 0.239 0.250 0.011
Sn 4f 0.495 0.083 0.261
Sn 4f 0.006 0.083 0.743
O 4f 0.356 0.576 0.371
O 4f 0.140 0.925 0.628
O 2e 0.108 0.250 0.625
O 2e 0.390 0.250 0.377
O 4f 0.368 0.077 0.852
O 4f 0.133 0.421 0.147
O 2e 0.590 0.250 0.143
O 2e 0.912 0.250 0.861
Na has 6 O at 2.31–2.36 Å; Li has 6 O at 2.09–2.47 Å; Sn has 6 O at 2.06–2.09 Å.

The relaxation of NaLi3Sn2O6 on the coarser k-mesh, printed by the script:
step   energy/eV  volume/Å³  force/(eV/Å)  pressure/GPa  cycles
   1  -494.41742    495.837        0.3294         1.956      11
   2  -494.49124    497.294        0.0268         0.026      16

VASP's OSZICAR for NaLi3Sn2O6, on the final 5×3×3 k-mesh:
       N       E                     dE             d eps       ncg     rms          rms(c)
DAV:   1    -0.494262031651E+03   -0.49426E+03   -0.76488E+00 10584   0.358E+01    0.331E+00
DAV:   2    -0.494453683581E+03   -0.19165E+00   -0.25383E+00 13544   0.957E+00    0.341E+00
DAV:   3    -0.494474235190E+03   -0.20552E-01   -0.14013E-01 13760   0.237E+00    0.308E+00
DAV:   4    -0.494496502691E+03   -0.22268E-01   -0.54747E-02 13264   0.281E+00    0.733E-01
DAV:   5    -0.494495497008E+03    0.10057E-02   -0.13057E-02 13464   0.106E+00    0.234E-01
DAV:   6    -0.494495011589E+03    0.48542E-03   -0.19347E-03 13544   0.346E-01    0.862E-02
DAV:   7    -0.494494853062E+03    0.15853E-03   -0.25971E-04 10960   0.177E-01    0.562E-02
DAV:   8    -0.494494712151E+03    0.14091E-03   -0.10783E-04  7800   0.101E-01    0.354E-02
DAV:   9    -0.494494681664E+03    0.30487E-04   -0.65133E-05  7056   0.129E-01    0.974E-03
DAV:  10    -0.494494651945E+03    0.29718E-04   -0.10541E-05  6048   0.731E-02    0.551E-03
DAV:  11    -0.494494646045E+03    0.59006E-05   -0.11624E-05  5944   0.498E-02
   1 F= -.49449465E+03 E0= -.49449465E+03  d E =-.150691E-16

InCuSO, as DFT relaxed it:
P21; a 4.036, b 3.628, c 8.559, α 90.0, β 92.0, γ 90.0
In 2a 0.258 0.602 0.617
Cu 2a 0.193 0.708 0.056
S 2a 0.706 0.585 0.162
O 2a 0.247 0.105 0.461
In has 6 S/O at 2.12–2.66 Å; Cu has 3 S at 2.24–2.36 Å.

The relaxation of InCuSO on the coarser k-mesh, printed by the script:
step   energy/eV  volume/Å³  force/(eV/Å)  pressure/GPa  cycles
   1  -100.85957    124.602        0.4114         0.714      10
   2  -100.88779    125.328        0.1043        -0.033      11
   3  -100.88628    125.416        0.1377         0.023      12
   4  -100.89269    125.354        0.0297         0.037      19
   5  -100.89321    125.364        0.0095         -0.32      13
   6  -100.89309    125.073        0.0222         0.266      13
   7  -100.89332    125.189        0.0028         0.302      14
   8  -100.89331    125.274        0.0018         0.058      16

VASP's OSZICAR for InCuSO, on the final 6×6×3 k-mesh:
       N       E                     dE             d eps       ncg     rms          rms(c)
DAV:   1    -0.101125701034E+03   -0.10113E+03   -0.29948E+00  7920   0.265E+01    0.616E+00
DAV:   2    -0.101017788892E+03    0.10791E+00   -0.27212E+00  7408   0.328E+01    0.430E+00
DAV:   3    -0.100908337181E+03    0.10945E+00   -0.60853E-01  7576   0.118E+01    0.167E+00
DAV:   4    -0.100915397798E+03   -0.70606E-02   -0.69398E-02  8648   0.397E+00    0.817E-01
DAV:   5    -0.100914137726E+03    0.12601E-02   -0.17066E-02  7528   0.179E+00    0.228E-01
DAV:   6    -0.100914187651E+03   -0.49925E-04   -0.24932E-03  8648   0.740E-01    0.189E-01
DAV:   7    -0.100914177956E+03    0.96947E-05   -0.30895E-04  8368   0.188E-01    0.117E-01
DAV:   8    -0.100914179072E+03   -0.11155E-05   -0.98206E-05  8496   0.204E-01    0.692E-02
DAV:   9    -0.100914161859E+03    0.17212E-04   -0.30293E-05  7328   0.853E-02    0.374E-02
DAV:  10    -0.100914165614E+03   -0.37550E-05   -0.85870E-06  5512   0.684E-02    0.342E-02
DAV:  11    -0.100914162109E+03    0.35053E-05   -0.41804E-06  3768   0.437E-02    0.425E-03
DAV:  12    -0.100914162794E+03   -0.68464E-06   -0.22526E-06  3304   0.398E-02
   1 F= -.10091416E+03 E0= -.10091416E+03  d E =-.166792E-21

NaInSnS4, as DFT relaxed it:
P2/m; a 6.452, b 3.737, c 7.073, α 90.0, β 108.2, γ 90.0
Na 1g 0.500 0.000 0.500
In 1a 0.000 0.000 0.000
Sn 1e 0.500 0.500 0.000
S 2m 0.736 0.000 0.217
S 2n 0.248 0.500 0.217
Na has 6 S at 2.85–2.87 Å; In has 6 S at 2.62–2.63 Å; Sn has 6 S at 2.56–2.59 Å.

The relaxation of NaInSnS4 on the coarser k-mesh, printed by the script:
step  energy/eV  volume/Å³  force/(eV/Å)  pressure/GPa  cycles
   1  -87.20804    167.579        0.0676        -0.693      14
   2  -87.22405    164.245        0.0756        -0.047      11
   3  -87.23062    161.462        0.0121         0.166      11
   4  -87.23069    161.794        0.0013         0.118      11
   5  -87.23048    162.328         0.005        -0.042      13
   6  -87.23067    161.956        0.0002         0.043      11

VASP's OSZICAR for NaInSnS4, on the final 6×4×4 k-mesh:
       N       E                     dE             d eps       ncg     rms          rms(c)
DAV:   1    -0.872398094374E+02   -0.87240E+02   -0.15187E+00  6080   0.154E+01    0.245E+00
DAV:   2    -0.872365339489E+02    0.32755E-02   -0.13874E-01  6776   0.461E+00    0.185E+00
DAV:   3    -0.872404405729E+02   -0.39066E-02   -0.44032E-02  6360   0.326E+00    0.437E-01
DAV:   4    -0.872392795578E+02    0.11610E-02   -0.67459E-03  6576   0.133E+00    0.336E-01
DAV:   5    -0.872388400771E+02    0.43948E-03   -0.85152E-04  6568   0.338E-01    0.199E-01
DAV:   6    -0.872391891828E+02   -0.34911E-03   -0.18715E-04  5544   0.304E-01    0.975E-02
DAV:   7    -0.872391420045E+02    0.47178E-04   -0.16887E-05  5400   0.655E-02    0.282E-02
DAV:   8    -0.872391389926E+02    0.30120E-05   -0.12551E-06  3240   0.459E-02    0.171E-02
DAV:   9    -0.872391309766E+02    0.80160E-05   -0.84372E-07  2952   0.214E-02    0.243E-03
DAV:  10    -0.872391297299E+02    0.12467E-05   -0.44556E-07  3016   0.228E-02
   1 F= -.87239130E+02 E0= -.87239130E+02  d E =-.151770E-13

Na3Cu4S4, as DFT relaxed it:
Pbam; a 7.203, b 14.267, c 3.668, α 90.0, β 90.0, γ 90.0
Na 4g 0.965 0.739 0.000
Na 2d 0.000 0.500 0.500
Cu 4h 0.412 0.584 0.500
Cu 4g 0.837 0.055 0.000
S 4h 0.296 0.351 0.500
S 4g 0.232 0.596 0.000
Na has 6 S at 2.80–3.00 Å; Cu has 3 S at 2.25–2.30 Å.

The relaxation of Na3Cu4S4 on the coarser k-mesh, printed by the script:
step   energy/eV  volume/Å³  force/(eV/Å)  pressure/GPa  cycles
   1  -183.39699    385.693        0.0717        -1.104      13
   2  -183.42657    378.028        0.0705        -0.192      16
   3  -183.44217     376.97        0.0174         0.048      15

VASP's OSZICAR for Na3Cu4S4, on the final 9×5×3 k-mesh:
       N       E                     dE             d eps       ncg     rms          rms(c)
DAV:   1    -0.185097646563E+03   -0.18510E+03   -0.14648E+01 10544   0.319E+01    0.149E+01
DAV:   2    -0.184037585876E+03    0.10601E+01   -0.17232E+01  8672   0.532E+01    0.105E+01
DAV:   3    -0.183422013180E+03    0.61557E+00   -0.35797E+00  8488   0.228E+01    0.332E+00
DAV:   4    -0.183445600304E+03   -0.23587E-01   -0.64432E-01 10480   0.790E+00    0.187E+00
DAV:   5    -0.183455736065E+03   -0.10136E-01   -0.12554E-01 12384   0.266E+00    0.146E+00
DAV:   6    -0.183450084785E+03    0.56513E-02   -0.61831E-02  8544   0.437E+00    0.435E-01
DAV:   7    -0.183449419780E+03    0.66501E-03   -0.88976E-03  9008   0.103E+00    0.277E-01
DAV:   8    -0.183449200881E+03    0.21890E-03   -0.15625E-03 11816   0.359E-01    0.172E-01
DAV:   9    -0.183449228862E+03   -0.27982E-04   -0.56627E-04  7224   0.148E-01    0.130E-01
DAV:  10    -0.183449146083E+03    0.82780E-04   -0.91301E-05  8680   0.964E-02    0.588E-02
DAV:  11    -0.183449111536E+03    0.34547E-04   -0.37395E-05  6472   0.104E-01    0.271E-02
DAV:  12    -0.183449097415E+03    0.14121E-04   -0.13554E-05  4784   0.161E-02    0.175E-02
DAV:  13    -0.183449094911E+03    0.25035E-05   -0.24368E-06  4200   0.106E-02
   1 F= -.18344909E+03 E0= -.18343621E+03  d E =-.257763E-01

NaAg3S2, as DFT relaxed it:
Fd-3m (origin choice 1); a 12.270, b 12.270, c 12.270, α 90.0, β 90.0, γ 90.0
Na 16c 0.625 0.875 0.375
Ag 48f 0.250 0.923 0.250
S 32e 0.359 0.141 0.141
Na has 6 S at 2.89 Å; Ag has 2 S at 2.47 Å.

The relaxation of NaAg3S2 on the coarser k-mesh, printed by the script:
step   energy/eV  volume/Å³  force/(eV/Å)  pressure/GPa  cycles
   1  -311.55511    476.873        0.0969        -1.329      11
   2   -311.6025    467.399        0.0989        -0.621      14
   3  -311.61828    461.776        0.0048          0.16      14

VASP's OSZICAR for NaAg3S2, on the final 4×4×4 k-mesh:
       N       E                     dE             d eps       ncg     rms          rms(c)
DAV:   1    -0.311917043941E+03   -0.31192E+03   -0.68253E+00  4008   0.137E+01    0.346E+00
DAV:   2    -0.311801525848E+03    0.11552E+00   -0.74443E-01  4576   0.719E+00    0.213E+00
DAV:   3    -0.311798549217E+03    0.29766E-02   -0.64267E-02  4552   0.933E-01    0.109E+00
DAV:   4    -0.311795094688E+03    0.34545E-02   -0.13636E-02  4136   0.114E+00    0.234E-01
DAV:   5    -0.311794245528E+03    0.84916E-03   -0.30563E-03  4560   0.498E-01    0.587E-02
DAV:   6    -0.311794222382E+03    0.23146E-04   -0.33180E-04  4392   0.868E-02    0.320E-02
DAV:   7    -0.311794176930E+03    0.45452E-04   -0.10750E-05  2240   0.340E-02    0.116E-02
DAV:   8    -0.311794165023E+03    0.11907E-04   -0.33549E-05  2648   0.205E-02    0.549E-03
DAV:   9    -0.311794163569E+03    0.14533E-05   -0.26971E-06  1800   0.135E-02
   1 F= -.31179416E+03 E0= -.31179416E+03  d E =-.258890E-31

Na2Cu4S3, as DFT relaxed it:
C2/m; a 15.769, b 3.781, c 10.127, α 90.0, β 107.9, γ 90.0
Na 4i 0.832 0.000 0.159
Na 4i 0.688 0.000 0.343
Cu 4i 0.515 0.000 0.882
Cu 4i 0.590 0.500 0.509
Cu 4i 0.587 0.500 0.087
Cu 4i 0.975 0.500 0.367
S 4i 0.651 0.000 0.044
S 4i 0.529 0.500 0.273
S 4i 0.667 0.000 0.616
Na has 6 S at 2.74–3.04 Å; Cu has 3 S at 2.24–2.42 Å.

The relaxation of Na2Cu4S3 on the coarser k-mesh, printed by the script:
step   energy/eV  volume/Å³  force/(eV/Å)  pressure/GPa  cycles
   1  -155.75373    294.074        0.1165        -1.337      12
   2  -155.78015     288.23        0.1131        -0.211      16
   3  -155.78822    287.304        0.0145         0.091      19

VASP's OSZICAR for Na2Cu4S3, on the final 6×3×3 k-mesh:
       N       E                     dE             d eps       ncg     rms          rms(c)
DAV:   1    -0.157214894768E+03   -0.15721E+03   -0.12167E+01  6912   0.297E+01    0.133E+01
DAV:   2    -0.156231851240E+03    0.98304E+00   -0.14540E+01  5640   0.472E+01    0.870E+00
DAV:   3    -0.155779023038E+03    0.45283E+00   -0.27006E+00  5512   0.191E+01    0.164E+00
DAV:   4    -0.155808479840E+03   -0.29457E-01   -0.28156E-01  7800   0.440E+00    0.129E+00
DAV:   5    -0.155806749664E+03    0.17302E-02   -0.27617E-02  6320   0.190E+00    0.477E-01
DAV:   6    -0.155806685998E+03    0.63666E-04   -0.86263E-03  7096   0.709E-01    0.202E-01
DAV:   7    -0.155806565799E+03    0.12020E-03   -0.11113E-03  5752   0.529E-01    0.136E-01
DAV:   8    -0.155806550720E+03    0.15079E-04   -0.34299E-04  7240   0.191E-01    0.888E-02
DAV:   9    -0.155806517795E+03    0.32925E-04   -0.87586E-05  6528   0.748E-02    0.561E-02
DAV:  10    -0.155806488676E+03    0.29118E-04   -0.94567E-06  3160   0.435E-02    0.282E-02
DAV:  11    -0.155806475786E+03    0.12890E-04   -0.71676E-06  2904   0.331E-02    0.147E-02
DAV:  12    -0.155806469244E+03    0.65428E-05   -0.69940E-06  2832   0.211E-02    0.821E-03
DAV:  13    -0.155806469443E+03   -0.19938E-06   -0.36791E-06  2760   0.140E-02
   1 F= -.15580647E+03 E0= -.15580647E+03  d E =-.535213E-05

Na2SnO3, as DFT relaxed it:
C2/m; a 5.517, b 9.540, c 5.707, α 90.0, β 109.1, γ 90.0
Na 2d 0.500 0.000 0.500
Na 4h 0.500 0.657 0.500
Na 2a 0.000 0.000 0.000
Sn 4g 0.500 0.833 0.000
O 8j 0.256 0.183 0.214
O 4i 0.294 0.000 0.786
Na has 6 O at 2.27–2.50 Å; Sn has 6 O at 2.10 Å.

The relaxation of Na2SnO3 on the coarser k-mesh, printed by the script:
step   energy/eV  volume/Å³  force/(eV/Å)  pressure/GPa  cycles
   1  -120.21738    144.086        0.0237        -1.365      12
   2  -120.22926    141.908        0.0084         0.011      13

VASP's OSZICAR for Na2SnO3, on the final 5×5×4 k-mesh:
       N       E                     dE             d eps       ncg     rms          rms(c)
DAV:   1    -0.120229214663E+03   -0.12023E+03   -0.20893E+00  7632   0.226E+01    0.182E+00
DAV:   2    -0.120231032516E+03   -0.18179E-02   -0.17746E-01  7512   0.542E+00    0.161E+00
DAV:   3    -0.120230301805E+03    0.73071E-03   -0.20007E-02  7944   0.210E+00    0.667E-01
DAV:   4    -0.120229957383E+03    0.34442E-03   -0.19579E-03  8240   0.825E-01    0.149E-01
DAV:   5    -0.120229801179E+03    0.15620E-03   -0.18409E-04  7264   0.393E-01    0.261E-02
DAV:   6    -0.120229774466E+03    0.26713E-04   -0.19186E-05  5008   0.178E-01    0.109E-02
DAV:   7    -0.120229756854E+03    0.17612E-04   -0.21156E-05  5040   0.460E-02    0.725E-03
DAV:   8    -0.120229751197E+03    0.56565E-05   -0.14862E-06  3216   0.641E-02    0.144E-03
DAV:   9    -0.120229752693E+03   -0.14959E-05   -0.75684E-07  2952   0.314E-02
   1 F= -.12022975E+03 E0= -.12022975E+03  d E =-.202190E-24

SnS2, as DFT relaxed it:
P-3m1; a 3.667, b 3.667, c 5.983, α 90.0, β 90.0, γ 120.0
Sn 1a 0.000 0.000 0.000
S 2d 0.333 0.667 0.244
Sn has 6 S at 2.57 Å.

The relaxation of SnS2 on the coarser k-mesh, printed by the script:
step  energy/eV  volume/Å³  force/(eV/Å)  pressure/GPa  cycles
   1  -41.49272     73.214        0.0056        -0.622      10
   2  -41.49982     71.754        0.0228        -0.232       9
   3  -41.50476     68.627        0.0323         0.439      10
   4  -41.50571     69.671        0.0013          0.03      10

VASP's OSZICAR for SnS2, on the final 7×7×4 k-mesh:
       N       E                     dE             d eps       ncg     rms          rms(c)
DAV:   1    -0.415295140264E+02   -0.41530E+02   -0.84046E-01  2224   0.809E+00    0.134E+00
DAV:   2    -0.415208317708E+02    0.86823E-02   -0.67412E-02  2912   0.444E+00    0.112E+00
DAV:   3    -0.415225606943E+02   -0.17289E-02   -0.76705E-03  2704   0.905E-01    0.592E-01
DAV:   4    -0.415225918406E+02   -0.31146E-04   -0.81836E-04  2480   0.429E-01    0.326E-02
DAV:   5    -0.415226123316E+02   -0.20491E-04   -0.40442E-05  2384   0.153E-01    0.154E-02
DAV:   6    -0.415226039561E+02    0.83754E-05   -0.48123E-06  3008   0.507E-02    0.400E-03
DAV:   7    -0.415226070135E+02   -0.30573E-05   -0.34356E-07  1904   0.180E-02    0.152E-03
DAV:   8    -0.415226058628E+02    0.11507E-05   -0.11178E-07  2016   0.411E-03    0.680E-04
DAV:   9    -0.415226064617E+02   -0.59892E-06   -0.20495E-08  1728   0.140E-03
   1 F= -.41522606E+02 E0= -.41522606E+02  d E =-.122086E-10

Na3In3SnS8, as DFT relaxed it:
R-3m; a 7.537, b 7.537, c 19.942, α 90.0, β 90.0, γ 120.0
Na 9d 0.833 0.667 0.167
In 9e 0.500 0.000 0.000
Sn 3a 0.000 0.000 0.000
S 6c 0.000 0.000 0.260
S 18h 0.504 0.007 0.260
Na has 6 S at 2.85–2.86 Å; In has 6 S at 2.62–2.64 Å; Sn has 6 S at 2.58 Å.

The relaxation of Na3In3SnS8 on the coarser k-mesh, printed by the script:
step   energy/eV  volume/Å³  force/(eV/Å)  pressure/GPa  cycles
   1  -178.59714    335.397        0.0596        -0.816      15
   2  -178.62435    328.729        0.0616         0.073      12
   3  -178.62794    326.989        0.0028         0.101      13

VASP's OSZICAR for Na3In3SnS8, on the final 4×4×4 k-mesh:
       N       E                     dE             d eps       ncg     rms          rms(c)
DAV:   1    -0.178601266835E+03   -0.17860E+03   -0.34824E+00  3776   0.161E+01    0.305E+00
DAV:   2    -0.178631686791E+03   -0.30420E-01   -0.37856E-01  4304   0.875E+00    0.309E+00
DAV:   3    -0.178638724736E+03   -0.70379E-02   -0.46380E-02  4360   0.219E+00    0.228E+00
DAV:   4    -0.178641076830E+03   -0.23521E-02   -0.16321E-02  3976   0.220E+00    0.220E-01
DAV:   5    -0.178641256526E+03   -0.17970E-03   -0.26665E-03  4104   0.109E+00    0.906E-02
DAV:   6    -0.178641122137E+03    0.13439E-03   -0.73439E-04  4360   0.326E-01    0.539E-02
DAV:   7    -0.178641025481E+03    0.96656E-04   -0.94820E-05  3928   0.104E-01    0.308E-02
DAV:   8    -0.178640978273E+03    0.47208E-04   -0.14534E-05  2416   0.103E-01    0.102E-02
DAV:   9    -0.178641003392E+03   -0.25119E-04   -0.47941E-06  2160   0.471E-02    0.296E-03
DAV:  10    -0.178641000426E+03    0.29658E-05   -0.25066E-06  2068   0.403E-02
   1 F= -.17864100E+03 E0= -.17864100E+03  d E =-.125043E-20

The lowest states of the two searches for NaInSnO4, in the potential:
group  atoms  Å³/atom  meV/atom
Pmc21     28    12.04       0.0
Pmc21     28    12.04       0.0
Pmn21     28    12.05       6.8
Pmn21     28    12.05       6.8
Pmn21     28    12.07       8.8
Pmn21     28    12.07       8.8
Pm        28    12.07       9.9
Pm        28    12.07      13.9
Pm        28    12.07      13.9
Pm        28    12.07      16.0
Pm        28    12.06      18.8
P4322     28    13.39      24.7

The lowest of them:
Pmc21; a 3.154, b 11.252, c 9.502, α 90.0, β 90.0, γ 90.0
Na 2a 0.000 0.104 0.252
Na 2b 0.500 0.398 0.737
In 2a 0.000 0.861 0.428
In 2a 0.000 0.352 0.419
Sn 2b 0.500 0.634 0.560
Sn 2b 0.500 0.141 0.584
O 2a 0.000 0.404 0.198
O 2b 0.500 0.085 0.789
O 2a 0.000 0.742 0.127
O 2b 0.500 0.777 0.889
O 2a 0.000 0.665 0.419
O 2b 0.500 0.814 0.576
O 2a 0.000 0.968 0.031
O 2b 0.500 0.537 0.989
Na has 8 O at 2.44–2.86 Å; In has 6 O at 2.12–2.25 Å; Sn has 6 O at 2.03–2.10 Å.

The lowest states of the two searches for LiInSnO4, in the potential:
group  atoms  Å³/atom  meV/atom
Pnma      28    11.47       0.0
Pnma      28    11.47       0.0
Pmn21     56    11.36      14.3
P21/c     56    11.36      14.5
Fdd2      56    11.36      14.5
P1        28    11.46      15.8
P1        28    11.46      15.8
P1        28    11.46      15.8
P1        28    11.46      15.8
P-1       28    11.41      16.4
Pm        28    11.56      19.9
Pm        28    11.55      23.3

The lowest of them:
Pnma; a 10.350, b 6.193, c 5.012, α 90.0, β 90.0, γ 90.0
Li 4c 0.607 0.250 0.436
In 4c 0.278 0.250 0.517
Sn 4b 0.500 0.000 0.000
O 8d 0.336 0.992 0.775
O 4c 0.417 0.750 0.204
O 4c 0.935 0.250 0.255
Li has 4 O at 1.82–2.02 Å; In has 6 O at 2.12–2.26 Å; Sn has 6 O at 2.04–2.09 Å.

The lowest states of the two searches for NaCu5S3, in the potential:
group    atoms  Å³/atom  meV/atom
P6322       18    16.32       0.0
P6322       18    16.32       0.0
P63/mcm     18    16.60       0.9
P63/mcm     18    16.60       0.9
C2/m        18    16.96      25.5
Cm          18    16.96      25.5
P1          18    17.09      28.2
P1          18    17.13      28.2
P-1         18    16.02      29.7
C2          18    15.90      30.3
P2/m        18    15.95      31.3
Ima2        18    16.91      31.9

The lowest of them:
P6322; a 6.892, b 6.892, c 7.142, α 90.0, β 90.0, γ 120.0
Na 2b 0.000 0.000 0.250
Cu 4f 0.333 0.667 0.036
Cu 6h 0.479 0.958 0.750
S 6g 0.679 0.679 0.500
Na has 6 S at 2.85 Å; Cu has 2 or 3 S at 2.18–2.35 Å.

The lowest states of the two searches for NaLi3Sn2O6, in the potential:
group  atoms  Å³/atom  meV/atom
P21/m     48    10.33       0.0
P21/m     48    10.33       0.0
C2/m      24    10.32       0.1
C2/m      24    10.31       0.1
P-1       24    10.32       0.5
P-1       24    10.32       0.5
P2        48    10.33       1.3
P1        48    10.31       1.4
P1        48    10.31       1.4
P-1       24    10.40       1.9
P-1       24    10.39       1.9
P1        24    10.33       2.1

The lowest of them:
P21/m; a 5.344, b 9.170, c 10.290, α 90.0, β 100.5, γ 90.0
Na 4f 0.256 0.906 0.000
Li 2e 0.998 0.250 0.263
Li 2e 0.740 0.250 0.506
Li 4f 0.234 0.407 0.498
Li 2e 0.495 0.250 0.740
Li 2e 0.231 0.250 0.017
Sn 4f 0.494 0.083 0.262
Sn 4f 0.008 0.083 0.744
O 4f 0.353 0.575 0.370
O 4f 0.142 0.926 0.629
O 2e 0.107 0.250 0.627
O 2e 0.391 0.250 0.377
O 4f 0.369 0.075 0.850
O 4f 0.133 0.421 0.148
O 2e 0.586 0.250 0.145
O 2e 0.916 0.250 0.861
Na has 6 O at 2.30–2.38 Å; Li has 4 or 6 O at 2.08–2.38 Å; Sn has 6 O at 2.04–2.08 Å.

The lowest states of the two searches for NaInCu2S3, in the potential:
group  atoms  Å³/atom  meV/atom
P1        56    18.87       0.0
Cc        28    19.07       0.2
P2/c      56    19.07       0.4
P1        28    19.06       0.6
P-1       28    18.10       0.7
P1        28    18.11       0.9
P2/c      28    18.10       1.0
Pc        28    19.05       1.0
P21/c     56    19.05       1.2
P1        28    19.40       1.9
P1        28    19.04       2.6
P1        28    18.68       2.6

The lowest of them:
P1; a 6.691, b 7.794, c 20.261, α 90.0, β 90.1, γ 90.0
Na 0.123 0.884 0.496
Na 0.118 0.368 0.497
Na 0.627 0.131 0.495
Na 0.633 0.618 0.495
Na 0.787 0.872 0.000
Na 0.781 0.380 0.001
Na 0.275 0.119 0.000
Na 0.276 0.631 0.000
In 0.801 0.878 0.338
In 0.955 0.618 0.639
In 0.454 0.883 0.638
In 0.801 0.373 0.338
In 0.951 0.118 0.858
In 0.624 0.625 0.142
In 0.452 0.384 0.857
In 0.635 0.126 0.143
Cu 0.357 0.822 0.297
Cu 0.191 0.139 0.734
Cu 0.690 0.362 0.733
Cu 0.117 0.625 0.228
Cu 0.283 0.625 0.396
Cu 0.969 0.126 0.626
Cu 0.467 0.375 0.625
Cu 0.292 0.124 0.389
Cu 0.094 0.877 0.131
Cu 0.690 0.863 0.760
Cu 0.357 0.430 0.296
Cu 0.271 0.126 0.258
Cu 0.188 0.640 0.760
Cu 0.945 0.631 0.872
Cu 0.094 0.376 0.130
Cu 0.448 0.870 0.871
S 0.605 0.626 0.262
S 0.857 0.113 0.741
S 0.356 0.390 0.740
S 0.064 0.896 0.247
S 0.947 0.625 0.405
S 0.292 0.130 0.586
S 0.792 0.371 0.587
S 0.954 0.125 0.405
S 0.468 0.874 0.406
S 0.290 0.626 0.586
S 0.792 0.875 0.587
S 0.466 0.376 0.405
S 0.855 0.613 0.757
S 0.606 0.125 0.263
S 0.064 0.355 0.247
S 0.356 0.888 0.756
S 0.611 0.628 0.912
S 0.948 0.126 0.085
S 0.437 0.373 0.097
S 0.114 0.872 0.910
S 0.608 0.126 0.909
S 0.948 0.626 0.088
S 0.437 0.878 0.097
S 0.110 0.376 0.909
Na has 6 S at 2.78–3.07 Å; In has 4 or 6 S at 2.41–2.83 Å; Cu has 2 to 4 S at 2.17–2.45 Å.

The lowest states of the two searches for NaInSnS4, in the potential:
group  atoms  Å³/atom  meV/atom
P2/m       7    22.95       0.0
P2/m       7    22.95       0.0
P2/c      14    23.15       5.1
Pm        21    23.00       5.3
P2/m      21    23.00       6.3
P1        28    23.01       6.7
C2        28    23.05       9.2
C2/m      14    23.26      10.3
P-1       14    22.94      11.6
P1        21    22.96      14.4
P-1       28    22.87      14.9
Cm         7    22.91      15.4

The lowest of them:
P2/m; a 6.413, b 3.710, c 7.103, α 90.0, β 108.1, γ 90.0
Na 1c 0.000 0.000 0.500
In 1d 0.500 0.000 0.000
Sn 1b 0.000 0.500 0.000
S 2n 0.748 0.500 0.214
S 2m 0.235 0.000 0.214
Na has 6 S at 2.85–2.88 Å; In has 6 S at 2.60–2.61 Å; Sn has 6 S at 2.54–2.57 Å.

The lowest states of the two searches for InCuSO, in the potential:
group  atoms  Å³/atom  meV/atom
P21        8    15.57       0.0
Pna21     16    15.57       0.0
Pmn21      8    15.58       0.4
Pmn21      8    15.58       0.4
P-1       24    16.25      16.8
P-1       24    16.25      16.8
P1        24    15.73      25.0
P1        16    16.65      30.7
P1        32    16.62      31.6
P1        32    15.63      34.6
Cm        24    16.41      41.7
P21       16    17.55      42.0

The lowest of them:
P21; a 4.041, b 3.595, c 8.578, α 90.0, β 91.2, γ 90.0
In 2a 0.255 0.104 0.616
Cu 2a 0.216 0.200 0.057
S 2a 0.723 0.090 0.167
O 2a 0.248 0.606 0.461
In has 6 S/O at 2.12–2.62 Å; Cu has 3 S at 2.26–2.40 Å.

The lowest states of the two searches for NaCuAg2S2, in the potential:
group    atoms  Å³/atom  meV/atom
Ima2        24    18.45       0.0
R-3m         6    19.32       1.0
R-3m         6    19.31       1.0
Cc          24    18.54       1.3
P1          24    18.45       1.4
P1          24    18.45       1.4
P1          24    18.54       1.9
P1          48    18.47       2.6
P1          48    18.47       2.6
P1          24    18.48       2.9
P1          24    18.48       2.9
P63/mmc     12    19.73       3.1

The lowest of them:
Cc; a 12.364, b 11.585, c 8.696, α 90.0, β 134.7, γ 90.0
Na 4a 0.124 0.750 0.742
Na 4a 0.374 0.985 0.770
Cu 4a 0.525 0.620 0.806
Cu 4a 0.722 0.120 0.503
Ag 4a 0.375 0.807 0.500
Ag 4a 0.546 0.624 0.498
Ag 4a 0.374 0.440 0.502
Ag 4a 0.701 0.875 0.654
S 4a 0.661 0.501 0.309
S 4a 0.374 0.736 0.781
S 4a 0.087 0.501 0.735
S 4a 0.374 0.764 0.208
Na has 6 S at 2.86–2.95 Å; Cu has 2 S at 2.17–2.19 Å; Ag has 2 or 4 S at 2.44–2.96 Å.
